# The study of a defect in HSE06 for F1-1: Ti2Sn3S7O28

Its self-consistent runs, the preliminary ones and those for corrections included. Energies and band edges depend on the cutoff and k-points, and different programs and functionals share no zero. A gap that is reported also takes in k-points off these meshes
| Program | Functional | Cutoff (eV) | Cell | Å³/atom | k-points | Energy (eV) | Band edges on its mesh (eV) | Pressure (GPa) | Largest force (eV/Å) |
| --- | --- | --- | --- | --- | --- | --- | --- | --- | --- |
| Our DFT code | r2scan+rvv10 | 500 | Ti2Sn3S7O28 | 13.728 | 11 | −45360.82166 | 3.9540 6.2115 | 0.313 | 0.1921 |
| Our DFT code | r2scan+rvv10 | 500 | Ti2Sn3S7O28 | 13.740 | 11 | −45360.82669 | 3.9528 6.1994 | 0.001 | 0.0029 |
| Our DFT code | r2scan+rvv10 | 500 | Ti2Sn3S7O28 | 13.740 | 43 | −45360.82679 | 3.9547 6.1995 | 0.001 | 0.0030 |
| Our DFT code | r2scan (the frozen core as stored) | 500 | Ti2Sn3S7O28 | 13.740 | 11 | −45380.05108 | 3.9604 6.2013 | 0.780 | 0.0912 |
| Our DFT code | r2scan (the frozen core as stored) | 500 | Ti2Sn3S7O28 | 13.740 | 43 | −45380.05118 | 3.9623 6.2014 | 0.780 | 0.0911 |
| Our DFT code | r2scan (the frozen core as stored) | 500 | Ti2Sn3S7O28 | 13.740 | 43 | −45380.05118 | 3.9623 6.2014 |  |  |
| Our DFT code | hse06 (the frozen core as stored) | 500 | Ti2Sn3S7O28 | 13.740 | 8 | −45275.92105 | 3.5382 6.7426 |  |  |
| Our DFT code | r2scan (the frozen core as stored) | 500 | Ti2Sn3S7O28 | 13.740 | 26 | −45380.05110 | 3.9548 6.2019 | 0.780 | 0.0912 |
| VASP | r2scan | 420 | Ti2Sn3S7O28 | 13.740 | 26 | −391.34768 |  | −2.500 | 0.5232 |
| VASP | r2scan+rvv10 | 420 | Ti2Sn3S7O28 | 13.740 | 26 | −383.19820 |  | −3.305 | 0.5698 |
| Our DFT code | r2scan | 500 | Ti2Sn3S7O28 | 13.740 | 11 | −45380.13542 | 3.9643 6.2049 | 0.843 | 0.0723 |
| Our DFT code | r2scan | 500 | Ti2Sn3S7O28 | 13.740 | 43 | −45380.13552 | 3.9661 6.2049 | 0.843 | 0.0723 |
| Our DFT code | r2scan | 500 | Ti2Sn3S7O28 | 13.740 | 11 | −45380.13542 | 3.9643 6.2049 |  |  |
| Our DFT code | r2scan | 500 | Ti2Sn3S7O28 | 13.740 | 16 | −45380.13549 | 3.9585 6.2056 |  |  |

Its other runs
| Program | Run | Functional | Cutoff or basis | Atoms | k-mesh | Charge | Energy (eV) | Levels round the gap (eV) |
| --- | --- | --- | --- | --- | --- | --- | --- | --- |
| VASP | supercell | pbesol | 300 eV | 80 | one point |  | −534.28581 | 1.620 1.746 3.725 3.836 |
| VASP | supercell | pbesol | 300 eV | 79 | one point | -2 | −521.64561 | 1.190 1.609 3.394 3.516 |
| VASP | supercell | pbesol | 300 eV | 79 | one point | -2 | −520.11351 | 1.268 1.475 3.173 3.412 |
| VASP | supercell | pbesol | 300 eV | 79 | one point | -2 | −521.96943 | 1.301 1.469 3.229 3.341 |
| VASP | supercell | pbesol | 300 eV | 79 | one point |  | −525.17182 | 1.254 1.337 2.683 3.104 |
| VASP | supercell | pbesol | 300 eV | 79 | one point |  | −525.16840 | 1.246 1.333 2.707 3.098 |
| VASP | supercell | pbesol | 300 eV | 79 | one point |  | −524.34032 | 1.137 1.176 3.428 3.546 |
| VASP | supercell | pbesol | 300 eV | 79 | one point | -2 | −521.96841 | 1.301 1.473 3.245 3.357 |
| VASP | supercell | pbesol | 300 eV | 79 | one point | -1 | −523.53195 | 1.177 1.268 3.251 3.344; 1.180 1.243 1.726 3.252 |
| VASP | supercell | pbesol | 300 eV | 79 | one point | -1 | −523.54958 | 1.207 1.331 3.258 3.360; 1.207 1.305 1.834 3.260 |
| VASP | supercell | pbesol | 300 eV | 79 | one point | -1 | −523.52795 | 1.175 1.275 3.255 3.341; 1.178 1.246 1.743 3.257 |
| VASP | supercell | r2scan+rvv10 | 420 eV | 80 | one point |  | −766.45031 | 1.438 1.569 3.796 3.931 |
| VASP | supercell | r2scan+rvv10 | 420 eV | 79 | one point | -2 | −733.97849 | 1.060 1.229 3.203 3.342 |
| VASP | supercell | r2scan+rvv10 | 420 eV | 79 | one point |  | −735.83292 | 0.845 0.889 3.421 3.566 |
| VASP | supercell | r2scan+rvv10 | 420 eV | 79 | one point | -1 | −735.45073 | 0.931 1.045 3.223 3.349; 0.933 1.036 2.034 3.225 |
| VASP | supercell distorted for a carrier | pbesol | 300 eV | 79 | one point | -2 | −521.00300 | 2.404 2.859 3.168 3.279 |
| VASP | supercell distorted for a carrier | pbesol | 300 eV | 79 | one point | -2 | −520.73127 | 2.307 2.828 3.049 3.172 |
| VASP | supercell distorted for a carrier | pbesol | 300 eV | 79 | one point | -2 | −520.91272 | 2.343 2.721 3.063 3.180 |
| VASP | supercell distorted for a carrier | pbesol | 300 eV | 79 | one point | -2 | −521.04686 | 2.150 2.525 3.142 3.364 |
| VASP | supercell distorted for a carrier | pbesol | 300 eV | 79 | one point | -2 | −520.78545 | 2.299 2.864 3.086 3.214 |
| VASP | supercell distorted for a carrier | r2scan+rvv10 | 420 eV | 79 | one point | -2 | −732.88315 | 2.319 2.768 3.080 3.215 |
| VASP | supercell distorted for a carrier | r2scan+rvv10 | 420 eV | 79 | one point | -2 | −732.71017 | 2.399 2.787 2.993 3.127 |
| VASP | supercell distorted for a carrier | r2scan+rvv10 | 420 eV | 79 | one point | -2 | −732.74493 | 1.970 2.777 3.012 3.156 |
| VASP | supercell distorted for a carrier | r2scan+rvv10 | 420 eV | 79 | one point | -2 | −732.78579 | 1.944 2.730 3.023 3.163 |
| VASP | supercell | pbesol | 300 eV | 79 | one point | -2 | −521.96999 | 1.315 1.474 3.243 3.353 |
| VASP | supercell | pbesol | 300 eV | 79 | one point | -2 | −521.97087 | 1.295 1.466 3.239 3.346 |
| VASP | supercell | pbesol | 300 eV | 79 | one point | -2 | −521.97103 | 1.302 1.472 3.235 3.345 |
| VASP | supercell | pbesol | 300 eV | 79 | one point | -2 | −521.97055 | 1.302 1.476 3.244 3.353 |
| VASP | supercell | pbesol | 300 eV | 80 | one point |  | −534.28311 | 1.659 1.773 3.748 3.862 |
| VASP | supercell | hse06 | 420 eV | 79 | one point | -1 | −653.08678 | 0.444 0.604 3.684 3.802; 0.445 0.596 2.278 3.686 |
| VASP | supercell | hse06 | 420 eV | 80 | one point |  | −664.20768 | 1.011 1.139 4.265 4.391 |
| VASP | supercell | hse06 | 420 eV | 79 | one point | -2 | −651.72257 | 0.634 0.793 3.656 3.787 |
| VASP | supercell | hse06 | 420 eV | 79 | one point | -1 | −652.35801 | 0.377 0.452 3.746 3.869; 0.395 0.499 1.490 3.746 |
